# Thermal conductivity of the lattice: Au5I4Cl, polymorph S531

The nominal charges in Au5I4Cl are Au +1, I -1 and Cl -1.

Thermal conductivity of the lattice of polymorph S531, from three-phonon and isotope scattering in the learned potential (phono3py, relaxation times, with the terms between branches)
| T (K) | Mean over directions (W/(m K)) | Share from coherence between branches |
| --- | --- | --- |
| 100 | 1.19 | 7% |
| 200 | 0.690 | 14% |
| 300 | 0.499 | 19% |
| 600 | 0.301 | 32% |
| 900 | 0.236 | 42% |

At 300 K, in W/(m K)
| Mean | Error bar | Along a | Along b | Along c | Mean with 30 nm grains |
| --- | --- | --- | --- | --- | --- |
| 0.499 | ±0.022 | 0.697 | 0.609 | 0.193 | 0.430 |

Sources of the error bar of S531, added in quadrature
| Source | Arithmetic | Change (W/(m K)) |
| --- | --- | --- |
| Mesh, carried on to an endless one | (0.499 − 0.488)/(∛(540/128) − 1) | 0.018 |
| Range of the constants | 0.475 − 0.488 | −0.013 |

Diffusivity κ/C and effusivity √(κC) of S531, from the mean conductivity and the harmonic heat capacity
| T (K) | κ (W/(m K)) | C (MJ/(m³ K)) | Diffusivity (mm²/s) | Effusivity (W √s/(m² K)) |
| --- | --- | --- | --- | --- |
| 100 | 1.19 | 1.14 | 1.04 | 1170 |
| 300 | 0.499 | 1.34 | 0.373 | 820 |
| 600 | 0.301 | 1.37 | 0.220 | 640 |

The modes of S531 at 300 K, with medians weighted by the heat carried as particles
| Median frequency (THz) | Speed (km/s) | Lifetime (ps) | Mean free path (nm) |
| --- | --- | --- | --- |
| 1.2 | 0.80 | 3.8 | 2.7 |

Anharmonicity of S531
| T (K) | Width ÷ frequency, capped at 100%, mean by heat capacity | Heat capacity in overdamped modes | Anharmonic share of the rms force |
| --- | --- | --- | --- |
| 100 | 1.9% | 0.0% | 20% |
| 300 | 5.3% | 0.0% | 41% |
| 600 | 10.5% | 0.0% | 55% |

Limits and warnings
The bar is the mean's alone, and covers the mesh and the range of the third-order constants, but those constants weren't tested against DFT for S531. It doesn't cover the harmonic supercell's size, four-phonon scattering, the shift of frequencies with temperature or defects, which may matter more.
Along the cell's longest repeat S531 conducts 0.193 W/(m K) at 300 K on the main mesh, and 0.103 on the coarser one. The main mesh is fine along that line and coarse across it, which can overstate the sound waves that run that way. So that value and the anisotropy aren't converged.
The formula for the coherence counts beating within one layer, chain or molecular unit as flow, even where no force joins that unit to the next. So it can overstate the conductivity across weak bonds, and with it the mean, which the bar doesn't cover.
In S531 41% of the rms force at 300 K isn't harmonic, so its values at that temperature and above are rough.
No separate long-range electric term is added to the phonons, so the splitting of longitudinal from transverse optical modes is missing at Γ and rough near it.
The values are for a perfect crystal, and assume that the phase survives at each temperature.

Wall time and hardware
The test of anharmonicity, the third-order constants and phono3py's three runs, in the learned potential, for S531 (20 atoms in the cell): 783 s on one H100 and 20 CPU cores, both shared with up to five other calculations.


These are the first run's values, on a mesh. Those of the later run, with no mesh, replace them.

Further known sources of error: the mesh of k-points or wave vectors.